# Local structure and the atoms' vibrations: Li4Fe2SnBr14, polymorph S327

The nominal charges in Li4Fe2SnBr14 are Li +1, Fe +3, Sn +4 and Br -1.

Local structure and the atoms' vibrations of polymorph S327: near contacts, from the learned potential's harmonic phonons
| Pair | Contacts in the primitive cell | Mean length (Å) | Static variance (Å²) | Thermal σ² at 20 K (Å²) | At 300 K | Range of lengths (Å) | Range of σ² at 300 K |
| --- | --- | --- | --- | --- | --- | --- | --- |
| Li–Br | 24 | 2.730 | 0.0033 | 0.0139 | 0.0396 | 2.596 to 2.822 | 0.0214 to 0.0663 |
| Fe–Br | 8 | 2.348 | 0.0004 | 0.0019 | 0.0035 | 2.323 to 2.370 | 0.0031 to 0.0039 |
| Sn–Br | 6 | 2.598 | 0.0000 | 0.0018 | 0.0045 | 2.591 to 2.606 | 0.0044 to 0.0047 |

The atoms' vibrations in S327, where β is the reduced partition function ratio for a nominal isotope one unit heavier than the element's mean mass
| Element | Kinetic energy at 300 K (meV) | Mean force constant (N/m) | 1000 ln β per mass unit at 300 K | At 600 K |
| --- | --- | --- | --- | --- |
| Li | 42.46 | 21 | 17.92 | 4.56 |
| Fe | 43.08 | 197 | 2.92 | 0.75 |
| Br | 39.89 | 72 | 0.53 | 0.14 |
| Sn | 40.95 | 209 | 0.70 | 0.18 |

Limits and warnings
The motion is harmonic, so the peaks are symmetric. These values have no error bar of their own. In a shaken cell the potential's harmonic forces are 1.02 times r²SCAN+rVV10's (with parallel spins, and no U), and σ² goes as the inverse square root of that ratio when cold and as its inverse when hot.
For these phonons DFT's structure of S327 was relaxed afresh in the learned potential, which changed it by −3.7% in volume and up to 0.55 Å in an atom's place. The phonons are those of the result, which can differ from the search's structure too.
In the learned potential S327 doesn't keep DFT's structure (P-1). Relaxed and then shaken, it falls by a further 3.2 meV per atom to a distorted one (P-1), and its phonons are those of that structure.
The potential has no spins, so magnetic order, its heat capacity and its coupling to the lattice are left out.
In S327 53% of the rms force at 600 K isn't harmonic, so its values at that temperature and above are rough.
For Li in S327 60% of the rms force isn't harmonic at 300 K, so that element's motion is rough from there.
No separate long-range electric term is added to the phonons, so the splitting of longitudinal from transverse optical modes is missing at Γ and rough near it.

Wall time and hardware
The phonons, the pair distributions and the neutron spectra together, in the learned potential, for S327 (21 atoms in the cell): 8 s on one H100 and 20 CPU cores, both shared with up to five other calculations.


Relaxed in the learned potential, S327 has the same structure as S212, with no atom over 0.01 Å from its counterpart. So these
  values are that one structure's, and can't tell those polymorphs apart.